# Inelastic neutron scattering: TaVCu18As3PO24, polymorph F1

The nominal charges in TaVCu18As3PO24 are Ta +5, V +5, Cu +1, As +5, P +5 and O -2.

Inelastic neutron scattering of polymorph F1: peaks of a powder's coherent one-phonon spectrum at 20 K, from the learned potential's phonons, averaged over Q from 2 to 10 1/Å
Polymorph F1 is an ensemble of orderings, and the values are those of ordering F1-7 (P1, 48 atoms) alone. It stands for 47% of the weight at 300 K, which is its own and that of any other orderings that weren't calculated and are assigned to it. It is periodic, so disorder among the sites isn't included.
A peak is a bin, 1.30 meV wide, that stands over three combined standard errors above the dip between it and any higher one. The search starts after the first bin that lies wholly above 0.1 THz, and at most the ten highest are listed.
| Energy (meV) | THz | S (fm² per meV and atom) | Standard error of S over ten batches of directions |
| --- | --- | --- | --- |
| 8.5 | 2.05 | 0.2998 | ±0.0028 |
| 17.6 | 4.26 | 0.1086 | ±0.0025 |
| 30.7 | 7.41 | 0.0382 | ±0.0008 |
| 33.3 | 8.04 | 0.0400 | ±0.0006 |
| 41.1 | 9.94 | 0.0327 | ±0.0005 |
| 50.2 | 12.14 | 0.0284 | ±0.0005 |
| 52.8 | 12.77 | 0.0192 | ±0.0004 |
| 59.4 | 14.35 | 0.0216 | ±0.0003 |
| 65.9 | 15.93 | 0.0156 | ±0.0004 |
| 71.1 | 17.19 | 0.0199 | ±0.0005 |

Limits and warnings
The bars cover the sampling alone. Incoherent scattering, absorption, scattering by several phonons and the modes' widths are left out, as is which Q and E an instrument can reach.
For these phonons DFT's structure of ordering F1-7 was relaxed afresh in the learned potential, which changed it by 5.6% in volume and up to 0.64 Å in an atom's place. The phonons are those of the result, which can differ from the search's structure too.
For these phonons DFT's structure of ordering F1-1 was relaxed afresh in the learned potential, which changed it by 5.7% in volume and up to 0.74 Å in an atom's place. The phonons are those of the result, which can differ from the search's structure too.
For these phonons DFT's structure of ordering F1-11 was relaxed afresh in the learned potential, which changed it by 5.2% in volume and up to 0.61 Å in an atom's place. The phonons are those of the result, which can differ from the search's structure too.
With the force constants interpolated between the supercell's own wave vectors, ordering F1-11 has imaginary modes down to 0.32i THz, which are left out of any sum that meets them. At q = (−2/11, 2/11, −1/11) in the conventional cell's reciprocal axes, interpolation gives 0.32i THz, and a supercell that holds that wave vector gives 0.40 THz. So that mode is an artefact of the interpolation. False softness tends to overstate the atoms' thermal motion, and makes other values that hang on the lowest modes less sure.
For Cu in ordering F1-7 48% of the rms force isn't harmonic at 600 K, so that element's motion is rough from there.
For Cu in ordering F1-1 47% of the rms force isn't harmonic at 600 K, so that element's motion is rough from there.
For Cu in ordering F1-11 48% of the rms force isn't harmonic at 600 K, so that element's motion is rough from there.
No separate long-range electric term is added to the phonons, so the splitting of longitudinal from transverse optical modes is missing at Γ and rough near it.

Wall time and hardware
The phonons, the pair distributions and the neutron spectra together, in the learned potential, for ordering F1-7 (48 atoms in the cell): 96 s on one H100 and 20 CPU cores, both shared with up to five other calculations.
The phonons, the pair distributions and the neutron spectra together, in the learned potential, for ordering F1-1 (48 atoms in the cell): 112 s on one H100 and 20 CPU cores, both shared with up to five other calculations.
The phonons, the pair distributions and the neutron spectra together, in the learned potential, for ordering F1-11 (48 atoms in the cell): 105 s on one H100 and 20 CPU cores, both shared with up to five other calculations.
